# More states and competing phases in DFT: Cd5Bi6PbO18F6

DFT here is VASP in r²SCAN+rVV10.

CdBiOF3, as DFT relaxed it:
P21/m; a 6.165, b 3.671, c 6.881, α 90.0, β 92.8, γ 90.0
Cd 2e 0.744 0.250 0.608
Bi 2e 0.224 0.250 0.904
O 2e 0.855 0.250 0.916
F 2e 0.638 0.750 0.445
F 2e 0.955 0.250 0.338
F 2e 0.477 0.250 0.164
Cd has 5 O/F at 2.19–2.36 Å; Bi has 5 O/F at 2.28–2.59 Å.

The relaxation of CdBiOF3 on the coarser k-mesh, printed by the script:
step   energy/eV  volume/Å³  force/(eV/Å)  pressure/GPa  cycles
   1  -210.84401    154.324        0.3469         1.897       8
   2  -210.86915    155.469          0.06          0.19      12
   3  -210.87015    155.541        0.0102         0.096      13

VASP's OSZICAR for CdBiOF3, on the final 6×4×4 k-mesh:
       N       E                     dE             d eps       ncg     rms          rms(c)
DAV:   1    -0.210867369380E+03   -0.21087E+03   -0.20055E+00  7856   0.173E+01    0.197E+00
DAV:   2    -0.210869628804E+03   -0.22594E-02   -0.22992E-01  9400   0.486E+00    0.559E-01
DAV:   3    -0.210869603805E+03    0.24999E-04   -0.13183E-02  9456   0.111E+00    0.305E-01
DAV:   4    -0.210869940882E+03   -0.33708E-03   -0.19686E-03  9192   0.487E-01    0.105E-01
DAV:   5    -0.210870037961E+03   -0.97079E-04   -0.34293E-04  9672   0.206E-01    0.247E-02
DAV:   6    -0.210870042330E+03   -0.43683E-05   -0.19765E-05  7048   0.678E-02    0.121E-02
DAV:   7    -0.210870046397E+03   -0.40674E-05   -0.81957E-06  5512   0.312E-02    0.512E-03
DAV:   8    -0.210870048014E+03   -0.16167E-05   -0.31240E-06  4160   0.215E-02
   1 F= -.21087005E+03 E0= -.21087005E+03  d E =-.950649E-20

CdBiO2F, as DFT relaxed it:
P21/c; a 5.632, b 7.822, c 6.963, α 90.0, β 106.3, γ 90.0
Cd 4e 0.524 0.018 0.249
Bi 4e 0.040 0.290 0.416
O 4e 0.212 0.964 0.948
O 4e 0.303 0.259 0.206
F 4e 0.765 0.438 0.077
Cd has 6 O/F at 2.23–2.37 Å; Bi has 4 O at 2.14–2.37 Å.

The relaxation of CdBiO2F on the coarser k-mesh, printed by the script:
step   energy/eV  volume/Å³  force/(eV/Å)  pressure/GPa  cycles
   1  -402.25723    293.776        0.4969          1.81       8
   2   -402.3103    294.126        0.0722          0.21      13
   3  -402.31265    294.373        0.0148         0.004      13

VASP's OSZICAR for CdBiO2F, on the final 4×4×3 k-mesh:
       N       E                     dE             d eps       ncg     rms          rms(c)
DAV:   1    -0.402285094390E+03   -0.40229E+03   -0.39491E+00  6264   0.185E+01    0.181E+00
DAV:   2    -0.402312526995E+03   -0.27433E-01   -0.43469E-01  7984   0.512E+00    0.993E-01
DAV:   3    -0.402312235111E+03    0.29188E-03   -0.18921E-02  8528   0.130E+00    0.380E-01
DAV:   4    -0.402312895137E+03   -0.66003E-03   -0.42408E-03  7808   0.520E-01    0.960E-02
DAV:   5    -0.402312841626E+03    0.53511E-04   -0.52489E-04  8712   0.230E-01    0.415E-02
DAV:   6    -0.402312871506E+03   -0.29880E-04   -0.11067E-04  7216   0.689E-02    0.186E-02
DAV:   7    -0.402312876727E+03   -0.52209E-05   -0.54530E-06  3520   0.375E-02
   1 F= -.40231288E+03 E0= -.40231288E+03  d E =-.119825E-14

Cd5Bi6PbO12F6, as DFT relaxed it:
P-1; a 7.736, b 9.746, c 12.765, α 81.6, β 80.0, γ 73.9
Cd 2i 0.666 0.442 0.082
Cd 2i 0.150 0.423 0.597
Cd 2i 0.665 0.900 0.583
Cd 2i 0.007 0.771 0.747
Cd 2i 0.489 0.753 0.268
Bi 2i 0.863 0.722 0.059
Bi 2i 0.776 0.490 0.802
Bi 2i 0.469 0.599 0.611
Bi 2i 0.564 0.847 0.857
Bi 2i 0.194 0.072 0.721
Bi 2i 0.111 0.820 0.471
Pb 2i 0.209 0.903 0.055
O 2i 0.842 0.337 0.948
O 2i 0.827 0.863 0.888
O 2i 0.487 0.030 0.710
O 2i 0.515 0.458 0.780
O 2i 0.810 0.718 0.245
O 2i 0.719 0.736 0.727
O 2i 0.529 0.610 0.425
O 2i 0.610 0.611 0.929
O 2i 0.177 0.642 0.617
O 2i 0.150 0.205 0.555
O 2i 0.105 0.075 0.906
O 2i 0.048 0.064 0.400
F 2i 0.551 0.861 0.090
F 2i 0.053 0.561 0.867
F 2i 0.842 0.478 0.581
F 2i 0.282 0.773 0.798
F 2i 0.820 0.188 0.747
F 2i 0.383 0.893 0.541
Cd has 6 O/F at 2.18–2.40 Å; Bi has 4 or 5 O/F at 2.11–2.43 Å; Pb has 6 O/F at 2.35–2.66 Å.

The relaxation of Cd5Bi6PbO12F6 on the coarser k-mesh, printed by the script:
step    energy/eV  volume/Å³  force/(eV/Å)  pressure/GPa  cycles
   1  -1277.50649     903.88        0.4853         1.744       9
   2   -1277.4382    922.066        0.4787         0.307      19
   3  -1277.66262    905.649        0.0832         0.134      12
   4  -1277.67183    905.656        0.0203        -0.032      12

VASP's OSZICAR for Cd5Bi6PbO12F6, on the final 3×3×2 k-mesh:
       N       E                     dE             d eps       ncg     rms          rms(c)
DAV:   1    -0.127771045644E+04   -0.12777E+04   -0.97451E+00  9130   0.173E+01    0.426E+00
DAV:   2    -0.127765716814E+04    0.53288E-01   -0.13773E+00 11870   0.636E+00    0.207E+00
DAV:   3    -0.127765411931E+04    0.30488E-02   -0.16386E-01 12530   0.192E+00    0.718E-01
DAV:   4    -0.127765614951E+04   -0.20302E-02   -0.23602E-02 11760   0.104E+00    0.324E-01
DAV:   5    -0.127765667086E+04   -0.52135E-03   -0.35762E-03 12820   0.280E-01    0.692E-02
DAV:   6    -0.127765672444E+04   -0.53587E-04   -0.37021E-04 10630   0.134E-01    0.363E-02
DAV:   7    -0.127765675370E+04   -0.29254E-04   -0.12498E-04  8280   0.491E-02    0.175E-02
DAV:   8    -0.127765675626E+04   -0.25603E-05   -0.25678E-05  5220   0.489E-02
   1 F= -.12776568E+04 E0= -.12776568E+04  d E =-.199550E-28

Cd5Bi6PbO14F6, as DFT relaxed it:
P1; a 9.660, b 10.025, c 11.359, α 68.4, β 88.2, γ 71.4
Cd 0.266 0.243 0.954
Cd 0.445 0.516 0.493
Cd 0.321 0.877 0.229
Cd 0.366 0.889 0.530
Cd 0.265 0.223 0.590
Cd 0.971 0.011 0.311
Cd 0.970 0.043 0.987
Cd 0.851 0.387 0.730
Cd 0.879 0.389 0.033
Cd 0.731 0.727 0.067
Bi 0.129 0.636 0.923
Bi 0.116 0.609 0.321
Bi 0.475 0.497 0.801
Bi 0.811 0.396 0.368
Bi 0.472 0.506 0.183
Bi 0.249 0.225 0.265
Bi 0.626 0.133 0.433
Bi 0.638 0.084 0.819
Bi 0.752 0.736 0.453
Bi 0.342 0.885 0.875
Bi 0.990 0.019 0.687
Bi 0.749 0.732 0.765
Pb 0.651 0.114 0.124
Pb 0.127 0.623 0.622
O 0.850 0.163 0.410
O 0.199 0.020 0.336
O 0.322 0.644 0.296
O 0.230 0.478 0.817
O 0.128 0.317 0.096
O 0.854 0.160 0.112
O 0.508 0.264 0.956
O 0.340 0.662 0.599
O 0.215 0.469 0.521
O 0.580 0.401 0.374
O 0.552 0.254 0.229
O 0.272 0.437 0.227
O 0.269 0.982 0.678
O 0.377 0.135 0.435
O 0.591 0.838 0.863
O 0.374 0.643 0.895
O 0.699 0.525 0.841
O 0.830 0.158 0.791
O 0.620 0.827 0.588
O 0.016 0.761 0.435
O 0.901 0.612 0.662
O 0.722 0.969 0.330
O 0.736 0.963 0.023
O 0.087 0.896 0.885
O 0.068 0.770 0.725
O 0.784 0.946 0.717
O 0.754 0.479 0.171
O 0.892 0.635 0.933
F 0.222 0.021 0.030
F 0.073 0.319 0.362
F 0.822 0.686 0.261
F 0.512 0.783 0.387
F 0.503 0.253 0.607
F 0.019 0.287 0.616
F 0.672 0.494 0.569
F 0.336 0.148 0.804
F 0.414 0.081 0.173
F 0.016 0.284 0.896
F 0.063 0.862 0.184
F 0.500 0.776 0.121
Cd has 6 or 7 O/F at 2.17–2.60 Å; Bi has 4 to 6 O/F at 2.02–2.61 Å; Pb has 6 O/F at 2.13–2.44 Å.

The relaxation of Cd5Bi6PbO14F6 on the coarser k-mesh, printed by the script:
step    energy/eV  volume/Å³  force/(eV/Å)  pressure/GPa  cycles
   1  -1300.14982    955.572        0.5247         2.194       9
   2  -1300.34337    963.032        0.1098         0.225      13
   3   -1300.3439    965.328         0.092        -0.098      12
   4  -1300.35302     964.61        0.0325        -0.062      12

VASP's OSZICAR for Cd5Bi6PbO14F6, on the final 3×3×2 k-mesh:
       N       E                     dE             d eps       ncg     rms          rms(c)
DAV:   1    -0.130041598733E+04   -0.13004E+04   -0.10543E+01 10035   0.177E+01    0.415E+00
DAV:   2    -0.130035598285E+04    0.60004E-01   -0.13191E+00 12495   0.599E+00    0.206E+00
DAV:   3    -0.130035178824E+04    0.41946E-02   -0.17761E-01 13200   0.218E+00    0.848E-01
DAV:   4    -0.130035329352E+04   -0.15053E-02   -0.26281E-02 12090   0.105E+00    0.417E-01
DAV:   5    -0.130035377749E+04   -0.48397E-03   -0.56645E-03 13380   0.424E-01    0.117E-01
DAV:   6    -0.130035378431E+04   -0.68206E-05   -0.68678E-04 12210   0.194E-01    0.554E-02
DAV:   7    -0.130035382272E+04   -0.38412E-04   -0.34959E-04 12315   0.923E-02    0.342E-02
DAV:   8    -0.130035381813E+04    0.45900E-05   -0.47361E-05  6810   0.548E-02
   1 F= -.13003538E+04 E0= -.13003538E+04  d E =-.986003E-33

Bi7O5F11, as DFT relaxed it:
C2; a 13.476, b 5.473, c 9.139, α 90.0, β 95.6, γ 90.0
Bi 4c 0.929 0.501 0.789
Bi 4c 0.693 0.015 0.640
Bi 2b 0.000 0.104 0.500
Bi 4c 0.625 0.580 0.920
O 2a 0.000 0.295 0.000
O 4c 0.558 0.786 0.725
O 4c 0.892 0.378 0.551
F 2a 0.000 0.799 0.000
F 4c 0.557 0.279 0.718
F 4c 0.677 0.365 0.480
F 4c 0.811 0.452 0.035
F 4c 0.860 0.126 0.808
F 4c 0.744 0.633 0.740
Bi has 4 to 6 O/F at 2.13–2.49 Å.

The relaxation of Bi7O5F11 on the coarser k-mesh, printed by the script:
step   energy/eV  volume/Å³  force/(eV/Å)  pressure/GPa  cycles
   1  -516.43525    343.527        0.0792        -1.427       8
   2  -516.47453      336.7        0.0829         -0.07      11
   3  -516.48024    335.401        0.0112         0.011      11

VASP's OSZICAR for Bi7O5F11, on the final 5×4×3 k-mesh:
       N       E                     dE             d eps       ncg     rms          rms(c)
DAV:   1    -0.516560754694E+03   -0.51656E+03   -0.37820E+00 11231   0.204E+01    0.223E+00
DAV:   2    -0.516482715467E+03    0.78039E-01   -0.59337E-01 14332   0.726E+00    0.108E+00
DAV:   3    -0.516482055796E+03    0.65967E-03   -0.10138E-01 14703   0.233E+00    0.558E-01
DAV:   4    -0.516482619890E+03   -0.56409E-03   -0.16548E-02 13588   0.159E+00    0.248E-01
DAV:   5    -0.516482496828E+03    0.12306E-03   -0.17242E-03 13564   0.413E-01    0.377E-02
DAV:   6    -0.516482550841E+03   -0.54013E-04   -0.47924E-04 15228   0.170E-01    0.291E-02
DAV:   7    -0.516482563449E+03   -0.12608E-04   -0.57248E-05  9004   0.726E-02    0.149E-02
DAV:   8    -0.516482562074E+03    0.13745E-05   -0.56317E-06  5580   0.307E-02
   1 F= -.51648256E+03 E0= -.51648256E+03  d E =-.194406E-69

Cd4OF6, as DFT relaxed it:
P42/nmc (origin choice 1); a 7.479, b 7.479, c 5.392, α 90.0, β 90.0, γ 90.0
Cd 8g 0.500 0.248 0.197
O 2b 0.500 0.500 0.000
F 4d 0.500 0.000 0.927
F 8f 0.788 0.788 0.000
Cd has 7 O/F at 2.16–2.41 Å.

The relaxation of Cd4OF6 on the coarser k-mesh, printed by the script:
step   energy/eV  volume/Å³  force/(eV/Å)  pressure/GPa  cycles
   1  -253.68578    304.719        0.0258        -1.155       9
   2   -253.6968    301.626        0.0027             0      12

VASP's OSZICAR for Cd4OF6, on the final 4×3×3 k-mesh:
       N       E                     dE             d eps       ncg     rms          rms(c)
DAV:   1    -0.253725069555E+03   -0.25373E+03   -0.38596E+00  3120   0.140E+01    0.279E+00
DAV:   2    -0.253703795347E+03    0.21274E-01   -0.13797E-01  3256   0.198E+00    0.133E+00
DAV:   3    -0.253701125224E+03    0.26701E-02   -0.24722E-02  3284   0.995E-01    0.320E-01
DAV:   4    -0.253700954488E+03    0.17074E-03   -0.15644E-03  3488   0.430E-01    0.144E-01
DAV:   5    -0.253701053443E+03   -0.98955E-04   -0.10484E-03  3376   0.263E-01    0.417E-02
DAV:   6    -0.253701043537E+03    0.99062E-05   -0.11001E-04  2936   0.125E-01    0.145E-02
DAV:   7    -0.253701053806E+03   -0.10269E-04   -0.26210E-05  2304   0.255E-02    0.132E-02
DAV:   8    -0.253701058563E+03   -0.47575E-05   -0.29613E-06  1464   0.148E-02
   1 F= -.25370106E+03 E0= -.25370106E+03  d E =-.653030E-14

Bi3O4F, as DFT relaxed it:
P2/c; a 9.198, b 5.493, c 5.598, α 90.0, β 98.6, γ 90.0
Bi 4g 0.814 0.718 0.365
Bi 2f 0.500 0.210 0.250
O 4g 0.720 0.573 0.025
O 4g 0.629 0.917 0.449
F 2e 0.000 0.386 0.250
Bi has 3 or 6 O at 2.09–2.64 Å.

The relaxation of Bi3O4F on the coarser k-mesh, printed by the script:
step   energy/eV  volume/Å³  force/(eV/Å)  pressure/GPa  cycles
   1  -423.74928    290.355        0.1338        -0.955       9
   2  -423.78716    284.572        0.1406        -0.524      12
   3  -423.81885    280.871        0.0533        -0.135      11
   4  -423.82329    280.225        0.0379        -0.121      11
   5  -423.82426    279.639        0.0151         0.002      10

VASP's OSZICAR for Bi3O4F, on the final 4×4×3 k-mesh:
       N       E                     dE             d eps       ncg     rms          rms(c)
DAV:   1    -0.423899388254E+03   -0.42390E+03   -0.24988E+00  5792   0.174E+01    0.193E+00
DAV:   2    -0.423825132012E+03    0.74256E-01   -0.36298E-01  7384   0.618E+00    0.824E-01
DAV:   3    -0.423825304983E+03   -0.17297E-03   -0.46182E-02  7368   0.180E+00    0.522E-01
DAV:   4    -0.423825817424E+03   -0.51244E-03   -0.60315E-03  7016   0.825E-01    0.216E-01
DAV:   5    -0.423825978131E+03   -0.16071E-03   -0.11845E-03  7288   0.364E-01    0.524E-02
DAV:   6    -0.423825992511E+03   -0.14380E-04   -0.23121E-04  6936   0.149E-01    0.276E-02
DAV:   7    -0.423825996016E+03   -0.35054E-05   -0.34668E-05  5696   0.662E-02
   1 F= -.42382600E+03 E0= -.42382600E+03  d E =-.462809-142

PbO, as DFT relaxed it:
P4/nmm (origin choice 1); a 3.985, b 3.985, c 5.025, α 90.0, β 90.0, γ 90.0
Pb 2c 0.500 0.000 0.236
O 2a 0.500 0.500 0.000
Pb has 4 O at 2.32 Å.

The relaxation of PbO on the coarser k-mesh, printed by the script:
step   energy/eV  volume/Å³  force/(eV/Å)  pressure/GPa  cycles
   1  -127.69711     84.921        0.1228        -0.824       8
   2   -127.7068     83.228        0.1306        -0.402      10
   3  -127.71627     79.609        0.0481         0.247      10
   4  -127.71657     79.813        0.0018         0.007      11

VASP's OSZICAR for PbO, on the final 6×6×5 k-mesh:
       N       E                     dE             d eps       ncg     rms          rms(c)
DAV:   1    -0.127782765779E+03   -0.12778E+03   -0.16720E+00  4128   0.115E+01    0.154E+00
DAV:   2    -0.127721828173E+03    0.60938E-01   -0.56727E-01  5248   0.476E+00    0.696E-01
DAV:   3    -0.127719608908E+03    0.22193E-02   -0.31322E-02  4032   0.145E+00    0.335E-01
DAV:   4    -0.127719691572E+03   -0.82664E-04   -0.67646E-03  4784   0.773E-01    0.940E-02
DAV:   5    -0.127719535578E+03    0.15599E-03   -0.10456E-03  4816   0.357E-01    0.335E-02
DAV:   6    -0.127719552186E+03   -0.16608E-04   -0.11076E-04  4112   0.795E-02    0.119E-02
DAV:   7    -0.127719550943E+03    0.12427E-05   -0.59169E-06  4224   0.252E-02    0.138E-03
DAV:   8    -0.127719551588E+03   -0.64457E-06   -0.41376E-07  2656   0.421E-03
   1 F= -.12771955E+03 E0= -.12771955E+03  d E =-.124540E-24
